# Thermal expansion and heat capacity: Sm4Au3Br11, polymorph S4

The nominal charges in Sm4Au3Br11 are Sm +2, Au +1 and Br -1.

Thermal expansion and heat capacity of polymorph S4, from harmonic phonons in the learned potential
| At 300 K | Value | Error bar | The bar covers |
| --- | --- | --- | --- |
| Volume expansion, first order (10⁻⁶/K) | 56.4 | ±2.2 | supercell, mesh and strain; the two theories |
| Volume expansion, quasi-harmonic over volume (10⁻⁶/K) | 58.5 | ±2.1 | the two theories; the fit's range |
| Grüneisen parameter, αBV/Cv | 0.82 | ±0.03 | supercell, mesh and strain; the two theories |
| Cp (J/(K mol of atoms)) | 24.82 | ±0.04 | supercell, mesh and strain; the expansion's bar |
| Vibrational entropy (J/(K mol of atoms)) | 45.12 | ±0.01 | supercell, mesh and strain |
| Static bulk modulus (GPa) | 20.2 | ±0.1 | supercell, mesh and strain |
| Bulk modulus, quasi-harmonic over volume (GPa) | 18.1 | ±0.3 | the fit's range |
| Cp (J/(g K)) | 0.216 | ±0.001 | supercell, mesh and strain; the expansion's bar |
| Debye temperature of the hot limit, from the mean square frequency (K) | 212 | not calculated | nothing |

Linear expansion of S4 at 300 K, to first order (10⁻⁶/K)
| Run | Along a | Along b | Along c | Least principal value | Middle | Greatest |
| --- | --- | --- | --- | --- | --- | --- |
| Main | 10.5 | 15.5 | 29.3 | 8.1 | 15.4 | 32.8 |
| Repeated with other settings | 9.6 | 15.0 | 30.5 | 5.8 | 16.3 | 33.7 |

Against temperature
| T (K) | Volume expansion, first order (10⁻⁶/K) | Volume expansion, quasi-harmonic over volume (10⁻⁶/K) | Cp, first order (J/(g K)) | Bulk modulus, quasi-harmonic over volume (GPa) |
| --- | --- | --- | --- | --- |
| 100 | 48.1 | 47.2 | 0.177 | 19.4 |
| 200 | 54.9 | 55.4 | 0.208 | 18.8 |
| 300 | 56.4 | 58.5 | 0.216 | 18.1 |
| 400 | 56.9 | 60.7 | 0.219 | 17.4 |
| 600 | 57.3 | 64.7 | 0.224 | 16.1 |
| 900 | 57.5 | 71.2 | 0.229 | 14.1 |

Sources of the error bar on the first-order volume expansion of S4, added in quadrature
| Source | Arithmetic | Change (10⁻⁶/K) |
| --- | --- | --- |
| supercell, mesh and strain | 55.88 − 56.37 | −0.49 |
| the two theories | 58.48 − 56.37 | 2.11 |

Limits and warnings
No bar covers anharmonicity beyond the quasi-harmonic level or the functional's error.
For these phonons DFT's structure of S4 was relaxed afresh in the learned potential, which changed it by −5.0% in volume and up to 0.27 Å in an atom's place. The phonons are those of the result, which can differ from the search's structure too.
The potential has no spins, so magnetic order, its heat capacity and its coupling to the lattice are left out.
For Au in S4 42% of the rms force isn't harmonic at 600 K, so that element's motion is rough from there.
No separate long-range electric term is added to the phonons, so the splitting of longitudinal from transverse optical modes is missing at Γ and rough near it.
Values above room temperature assume that the phase survives. The electrons' heat capacity is left out.

Wall time and hardware
The relaxation and the phonons at rest, under strain and at each volume, with their tests, in the learned potential, for S4 (36 atoms in the cell): 128 s on one H100 and 20 CPU cores, both shared with up to five other calculations.
